# Charges and bonding: Ho2Re3H18, polymorph S10

Calculated with VASP (r²SCAN+rVV10, r²SCAN and HSE06).

The nominal charges in Ho2Re3H18 are Ho +3, Re +4 and H -1.

Charges and bonding of Ho2Re3H18 in polymorph S10
Structure: S10 (P1), 46 atoms
4f electrons kept in the core: Ho
Method: Bader basins of the density in r²SCAN with rVV10, by critic2

Bader charges (e) and basin volumes (Å³), as each element's mean (± is the change with lighter settings and to HSE06, and at least 0.01)
Ho: +1.90 ± 0.01, nominal charge +3, volume 14.7, sites from +1.87 to +1.93
Re: +0.72 ± 0.06, nominal charge +4, volume 15.0, sites from +0.54 to +0.88
H: -0.33 ± 0.01, nominal charge -1, volume 5.4, sites from -0.41 to -0.18
Nominal charges are assumed with the formula, for every polymorph alike, and need not be this structure's oxidation states

Hirshfeld charges (e), as each element's mean
Ho +0.57, Re -0.02, H -0.06

Least density on the line between neighbours (e/Å³), as a mean, with their mean distance and the ELF there
Re–H: 0.75 at 1.75 Å, ELF 0.50
Ho–H: 0.18 at 2.44 Å, ELF 0.15

Range of the smooth density's electrostatic energy at the nuclei, among each element's sites (eV; not core levels: no exchange, correlation or one-centre terms)
Ho 0.26, Re 0.24, H 2.18

Wall time and hardware
Rough PBE steps, only to start the orbitals (for the charges), in VASP at 600 eV, 46 atoms of S10 (P1), 23 k-points, 123 bands: 99 s on 16 CPU cores (Intel(R) Xeon(R) Processor)
r²SCAN+rVV10, self-consistent (for the charges), in VASP at 600 eV, 46 atoms of S10 (P1), 23 k-points, 123 bands: 355 s on 16 CPU cores (Intel(R) Xeon(R) Processor)
r²SCAN+rVV10, ELF of converged orbitals (for the charges), in VASP at 600 eV, 46 atoms of S10 (P1), 23 k-points, 124 bands: 8 s on 16 CPU cores (Intel(R) Xeon(R) Processor)
Rough PBE steps, only to start the orbitals (for the charges' error bars), in VASP at 500 eV, 46 atoms of S10 (P1), 8 k-points, 117 bands: 58 s on 60 CPU cores (AMD EPYC)
r²SCAN, self-consistent (for the charges' error bars), in VASP at 500 eV, 46 atoms of S10 (P1), 8 k-points, 117 bands: 93 s on 60 CPU cores (AMD EPYC)
HSE06, self-consistent from converged r²SCAN orbitals (for the charges' error bars), in VASP at 500 eV, 46 atoms of S10 (P1), 8 k-points, 105 bands: 898 s on 60 CPU cores (AMD EPYC)
Bader basins in critic2, 46 atoms of S10 (P1), grid 72×128×144: 4.6 s with 16 CPU threads (Intel(R) Xeon(R) Processor)
Hirshfeld charges in critic2, 46 atoms of S10 (P1), grid 72×128×144: 17.7 s with 16 CPU threads (Intel(R) Xeon(R) Processor)
